# A search under pressure: YScAl16Hg2O28

DFT here is VASP in r²SCAN+rVV10.

S513 at 10 GPa, as DFT relaxed it:
P1; a 5.939, b 8.174, c 9.718, α 106.0, β 96.7, γ 98.5
Y 0.524 0.997 0.838
Sc 0.928 0.997 0.617
Al 0.823 0.364 0.842
Al 0.642 0.629 0.658
Al 0.354 0.498 0.874
Al 0.110 0.495 0.627
Al 0.224 0.226 0.989
Al 0.351 0.225 0.625
Al 0.236 0.765 0.511
Al 0.111 0.769 0.875
Al 0.324 0.362 0.341
Al 0.137 0.631 0.158
Al 0.860 0.500 0.377
Al 0.602 0.495 0.122
Al 0.736 0.227 0.485
Al 0.838 0.228 0.126
Al 0.722 0.767 0.010
Al 0.618 0.764 0.369
Hg 0.047 0.997 0.301
Hg 0.416 0.996 0.182
O 0.662 0.509 0.939
O 0.049 0.508 0.810
O 0.802 0.482 0.560
O 0.415 0.480 0.687
O 0.299 0.257 0.815
O 0.044 0.250 0.574
O 0.175 0.734 0.686
O 0.414 0.736 0.925
O 0.904 0.218 0.932
O 0.731 0.996 0.432
O 0.561 0.784 0.574
O 0.796 0.778 0.819
O 0.204 0.998 0.918
O 0.667 0.205 0.681
O 0.171 0.509 0.448
O 0.557 0.511 0.316
O 0.291 0.485 0.052
O 0.905 0.488 0.188
O 0.801 0.264 0.317
O 0.544 0.259 0.058
O 0.660 0.731 0.182
O 0.916 0.741 0.448
O 0.435 0.247 0.454
O 0.153 0.253 0.173
O 0.025 0.744 0.045
O 0.305 0.743 0.329
O 0.254 0.996 0.590
O 0.725 0.998 0.064
Y has 4 O at 2.14–2.55 Å; Sc has 4 O at 1.98–2.26 Å; Al has 4 or 6 O at 1.75–2.04 Å; Hg has 2 or 8 O at 2.28–2.82 Å.

VASP's OSZICAR for S513 at 10 GPa, and the stress from its OUTCAR, to which the script adds a correction for the finite basis (the Pulay stress):
       N       E                     dE             d eps       ncg     rms          rms(c)
DAV:   1    -0.549236155509E+03   -0.54924E+03   -0.10677E+01 10832   0.161E+01    0.615E+00
DAV:   2    -0.549096210507E+03    0.13995E+00   -0.66460E-01 13680   0.511E+00    0.549E+00
DAV:   3    -0.549083627485E+03    0.12583E-01   -0.11278E-01 13376   0.168E+00    0.300E+00
DAV:   4    -0.549084094533E+03   -0.46705E-03   -0.22790E-02 13472   0.945E-01    0.847E-01
DAV:   5    -0.549082610063E+03    0.14845E-02   -0.64268E-03 13568   0.422E-01    0.220E-01
DAV:   6    -0.549082670083E+03   -0.60020E-04   -0.74458E-04 12352   0.140E-01    0.149E-01
DAV:   7    -0.549082567385E+03    0.10270E-03   -0.65571E-05  8568   0.704E-02    0.347E-02
DAV:   8    -0.549082587172E+03   -0.19786E-04   -0.22619E-05  6800   0.375E-02    0.205E-02
DAV:   9    -0.549082578709E+03    0.84628E-05   -0.10365E-05  5400   0.282E-02
   1 F= -.54908258E+03 E0= -.54908258E+03  d E =-.804078E-28
  in kB      97.29527    97.25834    97.41345    -0.04126    -0.03149    -0.24913
  external pressure =       97.32 kB  Pullay stress =        0.00 kB

S26 at 10 GPa, as DFT relaxed it:
P1; a 7.144, b 7.221, c 9.359, α 85.6, β 78.7, γ 81.3
Y 0.058 0.419 0.516
Sc 0.403 0.099 0.314
Al 0.810 0.996 0.059
Al 0.435 0.127 0.011
Al 0.978 0.643 0.818
Al 0.380 0.506 0.777
Al 0.562 0.746 0.026
Al 0.179 0.870 0.059
Al 0.739 0.396 0.783
Al 0.113 0.256 0.823
Al 0.277 0.489 0.067
Al 0.866 0.635 0.241
Al 0.517 0.157 0.585
Al 0.848 0.012 0.774
Al 0.015 0.212 0.234
Al 0.690 0.374 0.064
Al 0.272 0.887 0.776
Al 0.668 0.771 0.575
Hg 0.118 0.849 0.461
Hg 0.425 0.607 0.376
O 0.449 0.312 0.143
O 0.546 0.956 0.453
O 0.792 0.816 0.921
O 0.059 0.851 0.709
O 0.569 0.952 0.136
O 0.170 0.475 0.710
O 0.950 0.838 0.168
O 0.406 0.917 0.923
O 0.331 0.690 0.139
O 0.550 0.530 0.922
O 0.401 0.309 0.448
O 0.181 0.669 0.922
O 0.823 0.604 0.686
O 0.903 0.423 0.922
O 0.219 0.071 0.149
O 0.798 0.621 0.428
O 0.289 0.317 0.927
O 0.570 0.350 0.678
O 0.061 0.449 0.204
O 0.938 0.230 0.702
O 0.684 0.171 0.923
O 0.683 0.583 0.159
O 0.066 0.161 0.407
O 0.045 0.037 0.932
O 0.299 0.111 0.699
O 0.806 0.196 0.173
O 0.442 0.716 0.677
O 0.707 0.984 0.647
Y has 6 O at 2.17–2.43 Å; Sc has 5 O at 1.95–2.26 Å; Al has 4 to 6 O at 1.72–2.06 Å; Hg has 2 or 3 O at 2.23–2.46 Å.

VASP's OSZICAR for S26 at 10 GPa, and the stress from its OUTCAR, to which the script adds a correction for the finite basis (the Pulay stress):
       N       E                     dE             d eps       ncg     rms          rms(c)
DAV:   1    -0.549790741302E+03   -0.54979E+03   -0.10620E+01 10448   0.162E+01    0.611E+00
DAV:   2    -0.549689962700E+03    0.10078E+00   -0.63547E-01 13528   0.477E+00    0.550E+00
DAV:   3    -0.549677703798E+03    0.12259E-01   -0.12826E-01 13384   0.169E+00    0.289E+00
DAV:   4    -0.549677186813E+03    0.51698E-03   -0.23308E-02 13480   0.973E-01    0.823E-01
DAV:   5    -0.549675686446E+03    0.15004E-02   -0.51200E-03 13120   0.366E-01    0.158E-01
DAV:   6    -0.549675788466E+03   -0.10202E-03   -0.50059E-04 11032   0.114E-01    0.121E-01
DAV:   7    -0.549675716664E+03    0.71802E-04   -0.45584E-05  7672   0.570E-02    0.237E-02
DAV:   8    -0.549675729565E+03   -0.12900E-04   -0.13167E-05  5648   0.344E-02
   1 F= -.54967573E+03 E0= -.54967573E+03  d E =-.173726E-28
  in kB      96.28577    96.27297    96.44509     0.18217    -0.10855    -0.10555
  external pressure =       96.33 kB  Pullay stress =        0.00 kB

S2 at 10 GPa, as DFT relaxed it:
P1; a 7.098, b 7.302, c 9.379, α 96.8, β 97.4, γ 97.4
Y 0.090 0.188 0.510
Sc 0.120 0.688 0.460
Al 0.140 0.962 0.774
Al 0.535 0.123 0.981
Al 0.078 0.646 0.166
Al 0.705 0.527 0.235
Al 0.399 0.743 0.953
Al 0.799 0.859 0.945
Al 0.340 0.398 0.225
Al 0.944 0.273 0.186
Al 0.666 0.483 0.948
Al 0.006 0.572 0.762
Al 0.601 0.191 0.426
Al 0.215 0.028 0.195
Al 0.823 0.196 0.763
Al 0.249 0.344 0.937
Al 0.827 0.921 0.228
Al 0.465 0.788 0.237
Hg 0.539 0.875 0.602
Hg 0.471 0.524 0.613
O 0.468 0.306 0.872
O 0.124 0.920 0.589
O 0.252 0.802 0.096
O 0.062 0.871 0.300
O 0.356 0.938 0.865
O 0.947 0.511 0.293
O 0.849 0.676 0.071
O 0.712 0.048 0.863
O 0.596 0.679 0.867
O 0.485 0.558 0.106
O 0.420 0.238 0.554
O 0.604 0.919 0.087
O 0.299 0.626 0.312
O 0.112 0.415 0.083
O 0.959 0.799 0.815
O 0.039 0.494 0.585
O 0.724 0.322 0.084
O 0.565 0.391 0.338
O 0.821 0.429 0.815
O 0.173 0.246 0.300
O 0.341 0.189 0.085
O 0.225 0.555 0.860
O 0.766 0.132 0.577
O 0.964 0.034 0.090
O 0.820 0.149 0.323
O 0.077 0.188 0.799
O 0.697 0.760 0.322
O 0.433 0.006 0.324
Y has 6 O at 2.19–2.46 Å; Sc has 5 O at 1.95–2.16 Å; Al has 4 to 6 O at 1.69–2.09 Å; Hg has 1 or 2 O at 2.07–2.68 Å.

VASP's OSZICAR for S2 at 10 GPa, and the stress from its OUTCAR, to which the script adds a correction for the finite basis (the Pulay stress):
       N       E                     dE             d eps       ncg     rms          rms(c)
DAV:   1    -0.549961490206E+03   -0.54996E+03   -0.10472E+01 10680   0.164E+01    0.616E+00
DAV:   2    -0.549863775425E+03    0.97715E-01   -0.66384E-01 13504   0.494E+00    0.554E+00
DAV:   3    -0.549850639327E+03    0.13136E-01   -0.13026E-01 13640   0.174E+00    0.292E+00
DAV:   4    -0.549849815523E+03    0.82380E-03   -0.27802E-02 13472   0.104E+00    0.787E-01
DAV:   5    -0.549847867960E+03    0.19476E-02   -0.61411E-03 13192   0.430E-01    0.190E-01
DAV:   6    -0.549848021146E+03   -0.15319E-03   -0.78132E-04 11072   0.146E-01    0.159E-01
DAV:   7    -0.549847924407E+03    0.96739E-04   -0.10285E-04 10280   0.795E-02    0.222E-02
DAV:   8    -0.549847926562E+03   -0.21551E-05   -0.14548E-05  6160   0.317E-02
   1 F= -.54984793E+03 E0= -.54984793E+03  d E =-.260658E-58
  in kB      97.33968    97.37909    97.73294     0.17010    -0.00650    -0.11892
  external pressure =       97.48 kB  Pullay stress =        0.00 kB

Hg at 10 GPa, as DFT relaxed it:
R-3m; a 3.266, b 3.266, c 6.736, α 90.0, β 90.0, γ 120.0
Hg 3a 0.000 0.000 0.000
Hg has 12 neighbours at 2.93–3.27 Å.

VASP's OSZICAR for Hg at 10 GPa, and the stress from its OUTCAR, to which the script adds a correction for the finite basis (the Pulay stress):
       N       E                     dE             d eps       ncg     rms          rms(c)
DAV:   1    -0.486032315616E+02   -0.48603E+02   -0.27086E-01 15552   0.904E+00    0.135E+00
DAV:   2    -0.485857887009E+02    0.17443E-01   -0.30184E-02 17024   0.313E+00    0.861E-01
DAV:   3    -0.485851181823E+02    0.67052E-03   -0.30714E-03 17576   0.668E-01    0.349E-01
DAV:   4    -0.485849811506E+02    0.13703E-03   -0.21236E-04 14056   0.239E-01    0.725E-02
DAV:   5    -0.485849630726E+02    0.18078E-04   -0.18373E-05 15624   0.449E-02    0.146E-02
DAV:   6    -0.485849646358E+02   -0.15632E-05   -0.10691E-06 13408   0.781E-03    0.950E-03
DAV:   7    -0.485849664917E+02   -0.18559E-05   -0.50527E-07 12216   0.454E-03    0.189E-03
DAV:   8    -0.485849666330E+02   -0.14126E-06   -0.12399E-08  7328   0.131E-03
   1 F= -.48584967E+02 E0= -.48584299E+02  d E =-.133536E-02
  in kB      97.16912    97.16912    98.57826    -0.00000     0.00000    -0.00000
  external pressure =       97.64 kB  Pullay stress =        0.00 kB

HgO at 10 GPa, as DFT relaxed it:
Pnma; a 6.605, b 5.124, c 3.335, α 90.0, β 90.0, γ 90.0
Hg 4c 0.612 0.750 0.757
O 4c 0.863 0.750 0.117
Hg has 2 O at 2.05–2.06 Å.

VASP's OSZICAR for HgO at 10 GPa, and the stress from its OUTCAR, to which the script adds a correction for the finite basis (the Pulay stress):
       N       E                     dE             d eps       ncg     rms          rms(c)
DAV:   1    -0.221015917231E+03   -0.22102E+03   -0.16573E+00  6880   0.136E+01    0.217E+00
DAV:   2    -0.220984583678E+03    0.31334E-01   -0.16336E-01  8168   0.406E+00    0.121E+00
DAV:   3    -0.220983370772E+03    0.12129E-02   -0.14765E-02  7904   0.163E+00    0.553E-01
DAV:   4    -0.220983238722E+03    0.13205E-03   -0.14619E-03  6752   0.262E-01    0.129E-01
DAV:   5    -0.220983233565E+03    0.51571E-05   -0.26349E-04  7744   0.187E-01    0.504E-02
DAV:   6    -0.220983234232E+03   -0.66708E-06   -0.31688E-05  6656   0.736E-02    0.153E-02
DAV:   7    -0.220983239069E+03   -0.48376E-05   -0.15713E-06  3432   0.153E-02    0.342E-03
DAV:   8    -0.220983240465E+03   -0.13958E-05   -0.12483E-06  3360   0.101E-02
   1 F= -.22098324E+03 E0= -.22098324E+03  d E =-.469202-108
  in kB      96.39606    96.30799    96.52310     0.00000     0.00000     0.00000
  external pressure =       96.41 kB  Pullay stress =        0.00 kB

ScAlO3 at 10 GPa, as DFT relaxed it:
Pnma; a 5.162, b 7.069, c 4.853, α 90.0, β 90.0, γ 90.0
Sc 4c 0.928 0.750 0.979
Al 4b 0.500 0.000 0.000
O 8d 0.694 0.940 0.689
O 4c 0.958 0.250 0.619
Sc has 6 O at 2.04–2.29 Å; Al has 6 O at 1.86–1.88 Å.

VASP's OSZICAR for ScAlO3 at 10 GPa, and the stress from its OUTCAR, to which the script adds a correction for the finite basis (the Pulay stress):
       N       E                     dE             d eps       ncg     rms          rms(c)
DAV:   1    -0.223247279010E+03   -0.22325E+03   -0.43817E+00  8416   0.175E+01    0.385E+00
DAV:   2    -0.222935575607E+03    0.31170E+00   -0.67547E-01  8912   0.104E+01    0.231E+00
DAV:   3    -0.222944336275E+03   -0.87607E-02   -0.15057E-01  9424   0.302E+00    0.182E+00
DAV:   4    -0.222961501146E+03   -0.17165E-01   -0.94748E-02  9272   0.294E+00    0.102E+00
DAV:   5    -0.222945615895E+03    0.15885E-01   -0.72211E-02  9248   0.254E+00    0.238E-01
DAV:   6    -0.222944766403E+03    0.84949E-03   -0.42704E-03  9056   0.839E-01    0.761E-02
DAV:   7    -0.222944784540E+03   -0.18137E-04   -0.28788E-04  9312   0.183E-01    0.138E-02
DAV:   8    -0.222944786521E+03   -0.19808E-05   -0.60429E-06  4936   0.368E-02
   1 F= -.22294479E+03 E0= -.22294479E+03  d E =-.614550E-52
  in kB      92.89603    93.10766    92.63216     0.00000     0.00000     0.00000
  external pressure =       92.88 kB  Pullay stress =        0.00 kB

YAlO3 at 10 GPa, as DFT relaxed it:
Pnma; a 5.213, b 7.266, c 5.111, α 90.0, β 90.0, γ 90.0
Y 4c 0.452 0.750 0.010
Al 4a 0.000 0.000 0.000
O 8d 0.791 0.458 0.708
O 4c 0.983 0.250 0.080
Y has 8 O at 2.23–2.54 Å; Al has 6 O at 1.86–1.88 Å.

VASP's OSZICAR for YAlO3 at 10 GPa, and the stress from its OUTCAR, to which the script adds a correction for the finite basis (the Pulay stress):
       N       E                     dE             d eps       ncg     rms          rms(c)
DAV:   1    -0.250273235262E+03   -0.25027E+03   -0.42912E+00  4152   0.142E+01    0.358E+00
DAV:   2    -0.250223597399E+03    0.49638E-01   -0.23491E-01  5040   0.336E+00    0.258E+00
DAV:   3    -0.250221573387E+03    0.20240E-02   -0.44990E-02  5112   0.102E+00    0.145E+00
DAV:   4    -0.250222773848E+03   -0.12005E-02   -0.16877E-02  4896   0.981E-01    0.561E-01
DAV:   5    -0.250221537369E+03    0.12365E-02   -0.50050E-03  5008   0.410E-01    0.738E-02
DAV:   6    -0.250221542539E+03   -0.51705E-05   -0.30570E-04  4512   0.949E-02    0.808E-02
DAV:   7    -0.250221548623E+03   -0.60841E-05   -0.15396E-05  3248   0.224E-02    0.527E-02
DAV:   8    -0.250221552571E+03   -0.39479E-05   -0.37735E-06  2304   0.119E-02
   1 F= -.25022155E+03 E0= -.25022155E+03  d E =-.951125E-43
  in kB      97.60064    97.72591    97.55482     0.00000     0.00000     0.00000
  external pressure =       97.63 kB  Pullay stress =        0.00 kB

Al2O3 at 10 GPa, as DFT relaxed it:
R-3c; a 4.695, b 4.695, c 12.801, α 90.0, β 90.0, γ 120.0
Al 12c 0.333 0.667 0.315
O 18e 0.360 0.333 0.083
Al has 6 O at 1.83–1.94 Å.

VASP's OSZICAR for Al2O3 at 10 GPa, and the stress from its OUTCAR, to which the script adds a correction for the finite basis (the Pulay stress):
       N       E                     dE             d eps       ncg     rms          rms(c)
DAV:   1    -0.950356996009E+02   -0.95036E+02   -0.14563E+00 13640   0.105E+01    0.211E+00
DAV:   2    -0.950178758214E+02    0.17824E-01   -0.92060E-02 17392   0.314E+00    0.214E+00
DAV:   3    -0.950161016460E+02    0.17742E-02   -0.15835E-02 17328   0.905E-01    0.116E+00
DAV:   4    -0.950168396590E+02   -0.73801E-03   -0.28736E-03 16792   0.710E-01    0.462E-01
DAV:   5    -0.950166625460E+02    0.17711E-03   -0.92960E-04 17032   0.234E-01    0.416E-02
DAV:   6    -0.950166653529E+02   -0.28069E-05   -0.88915E-05 17296   0.817E-02    0.367E-02
DAV:   7    -0.950166731260E+02   -0.77731E-05   -0.21955E-06 10112   0.225E-02    0.314E-03
DAV:   8    -0.950166713565E+02    0.17695E-05   -0.76315E-07  8192   0.926E-03
   1 F= -.95016671E+02 E0= -.95016671E+02  d E =-.255676E-27
  in kB      97.83468    97.83468    97.60657     0.00000     0.00000    -0.00000
  external pressure =       97.76 kB  Pullay stress =        0.00 kB
